# A comparison of methods: MnAsTe4F

The nominal charges in MnAsTe4F are Mn +4, As +5, Te -2 and F -1.

VASP's OUTCAR for polymorph S1, relaxed in r2SCAN+D3(BJ)
  FREE ENERGIE OF THE ION-ELECTRON SYSTEM (eV)
  ---------------------------------------------------
  free  energy   TOTEN  =      -283.2646380125 eV
  energy  without entropy=     -283.2611233942  energy(sigma->0) =     -283.26288070
 Edisp (eV)   -2.41507
  in kB      -1.41394    -2.95527    -2.16946     0.00000     0.00000    -0.02935
  external pressure =       -2.18 kB  Pullay stress =        0.00 kB
 VOLUME and BASIS-vectors are now :
 -----------------------------------------------------------------------------
  energy-cutoff  :      600.00
  volume of cell :      370.89
      direct lattice vectors                 reciprocal lattice vectors
     0.000000000 -4.046415950  0.000000000     0.000000000 -0.247132280  0.000000000
    -9.796546095  0.000000000 -0.010370784    -0.102026815  0.000000000 -0.047210018
     4.327195954  0.000000000 -9.351617318     0.000113146  0.000000000 -0.106881020
  length of vectors
     4.046415950  9.796551584 10.304240451     0.247132280  0.112420002  0.106881080

VASP's OUTCAR for polymorph S1, relaxed in r2SCAN+D4
  FREE ENERGIE OF THE ION-ELECTRON SYSTEM (eV)
  ---------------------------------------------------
  free  energy   TOTEN  =      -282.7732677907 eV
  energy  without entropy=     -282.7693679314  energy(sigma->0) =     -282.77131786
  Edisp (eV):   -1.89875
  in kB      -1.60023    -2.93524    -2.22131     0.00000     0.00000    -0.02635
  external pressure =       -2.25 kB  Pullay stress =        0.00 kB
 VOLUME and BASIS-vectors are now :
 -----------------------------------------------------------------------------
  energy-cutoff  :      600.00
  volume of cell :      375.59
      direct lattice vectors                 reciprocal lattice vectors
     0.000000000 -4.051064546  0.000000000     0.000000000 -0.246848696  0.000000000
    -9.848877870  0.000000000 -0.028855250    -0.101397494  0.000000000 -0.046732200
     4.332704663  0.000000000 -9.400914091     0.000311230  0.000000000 -0.106229194
  length of vectors
     4.051064546  9.848920140 10.351305011     0.246848696  0.111648333  0.106229650

VASP's OUTCAR for polymorph S4, relaxed in r2SCAN+D3(BJ)
  FREE ENERGIE OF THE ION-ELECTRON SYSTEM (eV)
  ---------------------------------------------------
  free  energy   TOTEN  =      -283.1930799938 eV
  energy  without entropy=     -283.1930799938  energy(sigma->0) =     -283.19307999
 Edisp (eV)   -2.41719
  in kB      -3.01012    -2.96093    -3.04234     0.16741     0.05227    -0.30673
  external pressure =       -3.00 kB  Pullay stress =        0.00 kB
 VOLUME and BASIS-vectors are now :
 -----------------------------------------------------------------------------
  energy-cutoff  :      600.00
  volume of cell :      370.23
      direct lattice vectors                 reciprocal lattice vectors
     4.153011669 -0.004207131 -0.007572730     0.240779339 -0.002507062 -0.003967962
     0.095968091  9.172980295  0.027698285     0.000104239  0.109025012 -0.003404133
     0.163323118  0.303302660  9.718951699     0.000187311 -0.000312667  0.102898365
  length of vectors
     4.153020704  9.173524108  9.725054708     0.240825082  0.109078193  0.102899011

VASP's OUTCAR for polymorph S4, relaxed in r2SCAN+D4
  FREE ENERGIE OF THE ION-ELECTRON SYSTEM (eV)
  ---------------------------------------------------
  free  energy   TOTEN  =      -282.69942109 eV
  energy  without entropy=     -282.69942109  energy(sigma->0) =     -282.69942109
  Edisp (eV):   -1.90819
  in kB      -2.19445    -2.23279    -2.18534     0.10979     0.09887    -0.05340
  external pressure =       -2.20 kB  Pullay stress =        0.00 kB
 VOLUME and BASIS-vectors are now :
 -----------------------------------------------------------------------------
  energy-cutoff  :      600.00
  volume of cell :      373.02
      direct lattice vectors                 reciprocal lattice vectors
     4.157266885 -0.004202440 -0.010202049     0.240530430 -0.002430610 -0.003978906
     0.093419677  9.196264762  0.029592462     0.000101846  0.108749368 -0.003294486
     0.164396111  0.295442595  9.757497005     0.000251180 -0.000332356  0.102491131
  length of vectors
     4.157281527  9.196786859  9.763352919     0.240575617  0.108799306  0.102491977

VASP's OUTCAR for polymorph S5, relaxed in r2SCAN+D3(BJ)
  FREE ENERGIE OF THE ION-ELECTRON SYSTEM (eV)
  ---------------------------------------------------
  free  energy   TOTEN  =      -849.4406486923 eV
  energy  without entropy=     -849.4283418326  energy(sigma->0) =     -849.43449526
 Edisp (eV)   -7.26871
  in kB      -1.81512    -2.90024    -2.75173    -0.30416     0.06899    -0.70657
  external pressure =       -2.49 kB  Pullay stress =        0.00 kB
 VOLUME and BASIS-vectors are now :
 -----------------------------------------------------------------------------
  energy-cutoff  :      600.00
  volume of cell :     1108.00
      direct lattice vectors                 reciprocal lattice vectors
     4.148106260  0.000855351 -0.001581266     0.241073540 -0.000056421 -0.000878183
     0.003673788 13.590317219  0.135369654    -0.000022350  0.073768339 -0.018726884
     0.072949097  5.002140462 19.704183974     0.000019500 -0.000506800  0.050879228
  length of vectors
     4.148106650 13.590991890 20.329328490     0.241075146  0.076108243  0.050881755

VASP's OUTCAR for polymorph S5, relaxed in r2SCAN+D4
  FREE ENERGIE OF THE ION-ELECTRON SYSTEM (eV)
  ---------------------------------------------------
  free  energy   TOTEN  =      -847.9581111348 eV
  energy  without entropy=     -847.9468045949  energy(sigma->0) =     -847.95245786
  Edisp (eV):   -5.72442
  in kB      -1.61106    -2.59759    -2.38614    -0.25326     0.09561    -0.57370
  external pressure =       -2.20 kB  Pullay stress =        0.00 kB
 VOLUME and BASIS-vectors are now :
 -----------------------------------------------------------------------------
  energy-cutoff  :      600.00
  volume of cell :     1119.06
      direct lattice vectors                 reciprocal lattice vectors
     4.152626788  0.000978209 -0.002582161     0.240810939 -0.000065687 -0.000816210
     0.004074305 13.643186349  0.104085706    -0.000028779  0.073437519 -0.018462125
     0.068434302  4.975253306 19.790153512     0.000031572 -0.000386251  0.050627174
  length of vectors
     4.152627706 13.643583993 20.406077643     0.240812331  0.075722653  0.050628657

VASP's OUTCAR for polymorph S5, relaxed in r2SCAN+rVV10
  FREE ENERGIE OF THE ION-ELECTRON SYSTEM (eV)
  ---------------------------------------------------
  free  energy   TOTEN  =      -831.60118389 eV
  energy  without entropy=     -831.58882675  energy(sigma->0) =     -831.59500532
  in kB      -0.89403    -2.10697    -2.46634     0.32371     0.07449    -0.78674
  external pressure =       -1.82 kB  Pullay stress =        0.00 kB
 VOLUME and BASIS-vectors are now :
 -----------------------------------------------------------------------------
  energy-cutoff  :      600.00
  volume of cell :     1111.83
      direct lattice vectors                 reciprocal lattice vectors
     4.148079096  0.002116326  0.008222079     0.241076077  0.000094620 -0.000345120
    -0.005363885 13.601492917 -0.017763927    -0.000076012  0.073546671  0.019417633
     0.030263785 -5.204602533 19.713190406    -0.000100618  0.000066235  0.050745098
  length of vectors
     4.148087785 13.601505575 20.388689987     0.241076343  0.076066833  0.050745241

VASP's OUTCAR for polymorph S6, relaxed in r2SCAN+D3(BJ)
  FREE ENERGIE OF THE ION-ELECTRON SYSTEM (eV)
  ---------------------------------------------------
  free  energy   TOTEN  =      -849.20568814 eV
  energy  without entropy=     -849.20543437  energy(sigma->0) =     -849.20556126
 Edisp (eV)   -7.22991
  in kB      -4.35908     0.13125    -1.13963     0.01512    -1.48375     0.16260
  external pressure =       -1.79 kB  Pullay stress =        0.00 kB
 VOLUME and BASIS-vectors are now :
 -----------------------------------------------------------------------------
  energy-cutoff  :      600.00
  volume of cell :     1114.25
      direct lattice vectors                 reciprocal lattice vectors
     4.160058985 -0.004572858  0.001623613     0.240381677  0.000502886  0.000212072
    -0.028423636 13.561758403  0.058973902     0.000072832  0.073646404  0.020811359
    -0.005741266 -5.574199123 19.725772617    -0.000020003 -0.000220221  0.050632862
  length of vectors
     4.160061815 13.561916413 20.498239782     0.240382297  0.076530457  0.050633345

VASP's OUTCAR for polymorph S6, relaxed in r2SCAN+D4
  FREE ENERGIE OF THE ION-ELECTRON SYSTEM (eV)
  ---------------------------------------------------
  free  energy   TOTEN  =      -847.82386085 eV
  energy  without entropy=     -847.82381187  energy(sigma->0) =     -847.82383636
  Edisp (eV):   -5.74006
  in kB      -2.57423    -2.57949    -2.37694     0.04843    -0.00557    -0.06146
  external pressure =       -2.51 kB  Pullay stress =        0.00 kB
 VOLUME and BASIS-vectors are now :
 -----------------------------------------------------------------------------
  energy-cutoff  :      600.00
  volume of cell :     1115.77
      direct lattice vectors                 reciprocal lattice vectors
     4.145289153 -0.004171676 -0.001829717     0.241237415 -0.000368045  0.000204917
     0.020758971 13.645455877  0.069767021     0.000064709  0.073390338 -0.020725496
    -0.008269035  5.578612510 19.754206031     0.000022116 -0.000259231  0.050695347
  length of vectors
     4.145291656 13.645650020 20.526803010     0.241237783  0.076260685  0.050696015

VASP's OUTCAR for polymorph S6, relaxed in r2SCAN+rVV10
  FREE ENERGIE OF THE ION-ELECTRON SYSTEM (eV)
  ---------------------------------------------------
  free  energy   TOTEN  =      -831.47196732 eV
  energy  without entropy=     -831.47161058  energy(sigma->0) =     -831.47178895
  in kB      -2.56446    -2.54968    -2.36586     0.04639     0.02923    -0.11265
  external pressure =       -2.49 kB  Pullay stress =        0.00 kB
 VOLUME and BASIS-vectors are now :
 -----------------------------------------------------------------------------
  energy-cutoff  :      600.00
  volume of cell :     1111.58
      direct lattice vectors                 reciprocal lattice vectors
     4.144624232 -0.008243334 -0.001465342     0.241275048 -0.000717690  0.000222723
     0.040451552 13.616856112  0.057171207     0.000138855  0.073525642 -0.020879521
    -0.001546028  5.599864720 19.719486511     0.000017526 -0.000213221  0.050771811
  length of vectors
     4.144632688 13.617036214 20.499186216     0.241276218  0.076432936  0.050772261

VASP's OUTCAR for polymorph S7, relaxed in r2SCAN+D3(BJ)
  FREE ENERGIE OF THE ION-ELECTRON SYSTEM (eV)
  ---------------------------------------------------
  free  energy   TOTEN  =      -283.0494093091 eV
  energy  without entropy=     -283.0494093091  energy(sigma->0) =     -283.04940931
 Edisp (eV)   -2.31019
  in kB      -2.22013    -2.07187    -2.17486     0.00176    -0.01109     0.01302
  external pressure =       -2.16 kB  Pullay stress =        0.00 kB
 VOLUME and BASIS-vectors are now :
 -----------------------------------------------------------------------------
  energy-cutoff  :      600.00
  volume of cell :      387.07
      direct lattice vectors                 reciprocal lattice vectors
     4.042994647  0.026426270  0.011134966     0.247836058 -0.063206705 -0.029594887
     1.987344634  7.808231524 -0.033685787    -0.000779026  0.128176187 -0.021339936
     1.990360877  2.056035750 12.276713684    -0.000226925  0.000409028  0.081423312
  length of vectors
     4.043096344  8.057242268 12.605812878     0.257475545  0.129942813  0.081424655

VASP's OUTCAR for polymorph S7, relaxed in r2SCAN+D4
  FREE ENERGIE OF THE ION-ELECTRON SYSTEM (eV)
  ---------------------------------------------------
  free  energy   TOTEN  =      -282.5875409101 eV
  energy  without entropy=     -282.5875409101  energy(sigma->0) =     -282.58754091
  Edisp (eV):   -1.82017
  in kB      -2.24786    -2.22494    -2.33226     0.09515    -0.01363     0.00253
  external pressure =       -2.27 kB  Pullay stress =        0.00 kB
 VOLUME and BASIS-vectors are now :
 -----------------------------------------------------------------------------
  energy-cutoff  :      600.00
  volume of cell :      392.67
      direct lattice vectors                 reciprocal lattice vectors
     4.047881202  0.024811737  0.011528892     0.247512909 -0.062950209 -0.029573229
     1.989865727  7.842127459 -0.038754873    -0.000723361  0.127598009 -0.020630709
     1.991706348  2.013525676 12.383536867    -0.000232695  0.000457930  0.080715341
  length of vectors
     4.047973662  8.090737336 12.703273797     0.257099095  0.129257113  0.080716976

VASP's OUTCAR for polymorph S10, relaxed in r2SCAN+D3(BJ)
  FREE ENERGIE OF THE ION-ELECTRON SYSTEM (eV)
  ---------------------------------------------------
  free  energy   TOTEN  =      -566.01705097 eV
  energy  without entropy=     -566.00129590  energy(sigma->0) =     -566.00917343
 Edisp (eV)   -4.90322
  in kB      -2.51927    -2.64515    -1.99881     0.00000     0.00000    -0.15023
  external pressure =       -2.39 kB  Pullay stress =        0.00 kB
 VOLUME and BASIS-vectors are now :
 -----------------------------------------------------------------------------
  energy-cutoff  :      600.00
  volume of cell :      729.96
      direct lattice vectors                 reciprocal lattice vectors
     0.000000000 -4.104710216  0.000000000    -0.000000000 -0.243622557  0.000000000
    -9.956200944  0.000000000  0.020691662    -0.100418805  0.000000000  0.010158385
    -1.806517583  0.000000000-17.857990043    -0.000116353 -0.000000000 -0.055985573
  length of vectors
     4.104710216  9.956222446 17.949131292     0.243622557  0.100931310  0.055985694

VASP's OUTCAR for polymorph S10, relaxed in r2SCAN+D4
  FREE ENERGIE OF THE ION-ELECTRON SYSTEM (eV)
  ---------------------------------------------------
  free  energy   TOTEN  =      -565.01298591 eV
  energy  without entropy=     -564.99769000  energy(sigma->0) =     -565.00533796
  Edisp (eV):   -3.85975
  in kB      -1.72419    -1.85552    -1.29244     0.00000     0.00000    -0.13363
  external pressure =       -1.62 kB  Pullay stress =        0.00 kB
 VOLUME and BASIS-vectors are now :
 -----------------------------------------------------------------------------
  energy-cutoff  :      600.00
  volume of cell :      736.71
      direct lattice vectors                 reciprocal lattice vectors
     0.000000000 -4.113982000  0.000000000     0.000000000 -0.243073499  0.000000000
    -9.984941546  0.000000000  0.000000000    -0.100150812  0.000000000  0.009611082
    -1.721092938  0.000000000-17.934386433     0.000000000  0.000000000 -0.055758807
  length of vectors
     4.113982000  9.984941546 18.016780446     0.243073499  0.100610924  0.055758807

VASP's OUTCAR for polymorph S15, relaxed in r2SCAN+D3(BJ)
  FREE ENERGIE OF THE ION-ELECTRON SYSTEM (eV)
  ---------------------------------------------------
  free  energy   TOTEN  =      -282.98847641 eV
  energy  without entropy=     -282.98847641  energy(sigma->0) =     -282.98847641
 Edisp (eV)   -2.40557
  in kB      -2.16087    -2.26784    -2.32512    -0.07752    -0.00308    -0.09051
  external pressure =       -2.25 kB  Pullay stress =        0.00 kB
 VOLUME and BASIS-vectors are now :
 -----------------------------------------------------------------------------
  energy-cutoff  :      600.00
  volume of cell :      371.25
      direct lattice vectors                 reciprocal lattice vectors
     4.141551783 -0.004880737  0.000899152     0.241396528 -0.056478424 -0.035452128
     1.816821877  7.754000570  0.018074012     0.000151926  0.128929926  0.000069633
     1.695443552 -0.008239929 11.557545098    -0.000019018 -0.000197230  0.086526214
  length of vectors
     4.141554756  7.964024940 11.681243317     0.250437516  0.128930034  0.086526441

VASP's OUTCAR for polymorph S15, relaxed in r2SCAN+D4
  FREE ENERGIE OF THE ION-ELECTRON SYSTEM (eV)
  ---------------------------------------------------
  free  energy   TOTEN  =      -282.49859977 eV
  energy  without entropy=     -282.49859977  energy(sigma->0) =     -282.49859977
  Edisp (eV):   -1.89319
  in kB      -2.60089    -2.48069    -2.40584    -0.13234    -0.10218    -0.03820
  external pressure =       -2.50 kB  Pullay stress =        0.00 kB
 VOLUME and BASIS-vectors are now :
 -----------------------------------------------------------------------------
  energy-cutoff  :      600.00
  volume of cell :      375.31
      direct lattice vectors                 reciprocal lattice vectors
     4.153601740 -0.008615297  0.000853462     0.240646296 -0.055859901 -0.035295942
     1.809757790  7.785646191  0.017171573     0.000266218  0.128378934  0.000305850
     1.694228609 -0.031150303 11.600480786    -0.000018099 -0.000185923  0.086205468
  length of vectors
     4.153610762  7.993234935 11.723588844     0.249553144  0.128379574  0.086205670

VASP's OUTCAR for polymorph S26, relaxed in r2SCAN+D3(BJ)
  FREE ENERGIE OF THE ION-ELECTRON SYSTEM (eV)
  ---------------------------------------------------
  free  energy   TOTEN  =      -282.95619149 eV
  energy  without entropy=     -282.95619149  energy(sigma->0) =     -282.95619149
 Edisp (eV)   -2.34419
  in kB      -2.14451    -2.26022    -3.20352     0.42358    -0.21540     0.00883
  external pressure =       -2.54 kB  Pullay stress =        0.00 kB
 VOLUME and BASIS-vectors are now :
 -----------------------------------------------------------------------------
  energy-cutoff  :      600.00
  volume of cell :      381.49
      direct lattice vectors                 reciprocal lattice vectors
     4.202557814 -0.001577876  0.001324041     0.237928649 -0.063559183 -0.006942929
     2.032631095  7.609889069 -0.008232701     0.000051328  0.131387389 -0.006341875
     0.501778715  0.575506152 11.927073672    -0.000026377  0.000097746  0.083839256
  length of vectors
     4.202558319  7.876678779 11.951488426     0.246369674  0.131540367  0.083839317

VASP's OUTCAR for polymorph S26, relaxed in r2SCAN+D4
  FREE ENERGIE OF THE ION-ELECTRON SYSTEM (eV)
  ---------------------------------------------------
  free  energy   TOTEN  =      -282.48585872 eV
  energy  without entropy=     -282.48585872  energy(sigma->0) =     -282.48585872
  Edisp (eV):   -1.84890
  in kB      -1.77082    -2.06804    -2.42455     0.39046    -0.15051     0.05629
  external pressure =       -2.09 kB  Pullay stress =        0.00 kB
 VOLUME and BASIS-vectors are now :
 -----------------------------------------------------------------------------
  energy-cutoff  :      600.00
  volume of cell :      385.83
      direct lattice vectors                 reciprocal lattice vectors
     4.216912935 -0.004818619  0.001091929     0.237069966 -0.063105534 -0.006856179
     2.033707118  7.640356970 -0.002615483     0.000151173  0.130841501 -0.006417357
     0.502365522  0.586585170 11.971537403    -0.000021590  0.000034341  0.083530684
  length of vectors
     4.216915829  7.906391473 11.996422844     0.245421035  0.130998869  0.083530693

VASP's OUTCAR for MnTe, relaxed in r2SCAN+D3(BJ)
  FREE ENERGIE OF THE ION-ELECTRON SYSTEM (eV)
  ---------------------------------------------------
  free  energy   TOTEN  =       -86.5824592656 eV
  energy  without entropy=      -86.5824592656  energy(sigma->0) =      -86.58245927
 Edisp (eV)   -0.66731
  in kB      -6.89468    -6.89468    -5.30665    -0.00000     0.00000     0.00000
  external pressure =       -6.37 kB  Pullay stress =        0.00 kB
 VOLUME and BASIS-vectors are now :
 -----------------------------------------------------------------------------
  energy-cutoff  :      600.00
  volume of cell :      127.90
      direct lattice vectors                 reciprocal lattice vectors
     4.495180810  0.000000000  0.000000000     0.222460462  0.128437608  0.000000000
    -2.247590405  3.892940776  0.000000000    -0.000000000  0.256875215  0.000000000
     0.000000000  0.000000000  7.309024984     0.000000000  0.000000000  0.136817154
  length of vectors
     4.495180810  4.495180810  7.309024984     0.256875215  0.256875215  0.136817154

VASP's OUTCAR for MnTe, relaxed in r2SCAN+D4
  FREE ENERGIE OF THE ION-ELECTRON SYSTEM (eV)
  ---------------------------------------------------
  free  energy   TOTEN  =       -86.4122541837 eV
  energy  without entropy=      -86.4122541837  energy(sigma->0) =      -86.41225418
  Edisp (eV):   -0.49352
  in kB      -7.13474    -7.13474    -5.83295     0.00000     0.00000     0.00000
  external pressure =       -6.70 kB  Pullay stress =        0.00 kB
 VOLUME and BASIS-vectors are now :
 -----------------------------------------------------------------------------
  energy-cutoff  :      600.00
  volume of cell :      128.83
      direct lattice vectors                 reciprocal lattice vectors
     4.505293446  0.000000000  0.000000000     0.221961125  0.128149315  0.000000000
    -2.252646723  3.901698576  0.000000000    -0.000000000  0.256298630  0.000000000
     0.000000000  0.000000000  7.328726191     0.000000000  0.000000000  0.136449360
  length of vectors
     4.505293446  4.505293446  7.328726191     0.256298630  0.256298630  0.136449360

VASP's OUTCAR for MnF2, relaxed in r2SCAN+D3(BJ)
  FREE ENERGIE OF THE ION-ELECTRON SYSTEM (eV)
  ---------------------------------------------------
  free  energy   TOTEN  =       -63.1152526564 eV
  energy  without entropy=      -63.1152526564  energy(sigma->0) =      -63.11525266
 Edisp (eV)   -0.42488
  in kB     -12.02615   -12.02615   -12.12695    -0.00000     0.00000     0.00000
  external pressure =      -12.06 kB  Pullay stress =        0.00 kB
 VOLUME and BASIS-vectors are now :
 -----------------------------------------------------------------------------
  energy-cutoff  :      600.00
  volume of cell :       77.93
      direct lattice vectors                 reciprocal lattice vectors
     0.000000000  0.000000000  3.306955212     0.000000000  0.000000000  0.302392968
     4.854394560  0.000000000  0.000000000     0.205998912  0.000000000  0.000000000
     0.000000000  4.854394560  0.000000000     0.000000000  0.205998912  0.000000000
  length of vectors
     3.306955212  4.854394560  4.854394560     0.302392968  0.205998912  0.205998912

VASP's OUTCAR for MnF2, relaxed in r2SCAN+D4
  FREE ENERGIE OF THE ION-ELECTRON SYSTEM (eV)
  ---------------------------------------------------
  free  energy   TOTEN  =       -63.0554254983 eV
  energy  without entropy=      -63.0554254983  energy(sigma->0) =      -63.05542550
  Edisp (eV):   -0.36426
  in kB     -11.92894   -11.92894   -12.06657     0.00000     0.00000     0.00000
  external pressure =      -11.97 kB  Pullay stress =        0.00 kB
 VOLUME and BASIS-vectors are now :
 -----------------------------------------------------------------------------
  energy-cutoff  :      600.00
  volume of cell :       78.10
      direct lattice vectors                 reciprocal lattice vectors
     0.000000000  0.000000000  3.309525667     0.000000000  0.000000000  0.302158104
     4.857800478  0.000000000  0.000000000     0.205854482  0.000000000  0.000000000
     0.000000000  4.857800478  0.000000000     0.000000000  0.205854482  0.000000000
  length of vectors
     3.309525667  4.857800478  4.857800478     0.302158104  0.205854482  0.205854482

VASP's OUTCAR for Te3As2, relaxed in r2SCAN+D3(BJ)
  FREE ENERGIE OF THE ION-ELECTRON SYSTEM (eV)
  ---------------------------------------------------
  free  energy   TOTEN  =      -213.3890773218 eV
  energy  without entropy=     -213.3890773218  energy(sigma->0) =     -213.38907732
 Edisp (eV)   -1.96637
  in kB      -0.88516     1.07375    -0.85171     0.00000     0.00000     1.44342
  external pressure =       -0.22 kB  Pullay stress =        0.00 kB
 VOLUME and BASIS-vectors are now :
 -----------------------------------------------------------------------------
  energy-cutoff  :      600.00
  volume of cell :      290.19
      direct lattice vectors                 reciprocal lattice vectors
     0.000000000 -4.013988598  0.000000000    -0.068695217 -0.249128760 -0.005979707
    -7.282248878  2.006994299  0.042755658    -0.137390434  0.000000000 -0.011959414
     0.864601503  0.000000000 -9.932591534    -0.000591408  0.000000000 -0.100730140
  length of vectors
     4.013988598  7.553873369  9.970150969     0.258495510  0.137909967  0.100731876

VASP's OUTCAR for Te3As2, relaxed in r2SCAN+D4
  FREE ENERGIE OF THE ION-ELECTRON SYSTEM (eV)
  ---------------------------------------------------
  free  energy   TOTEN  =      -213.0052084671 eV
  energy  without entropy=     -213.0052084671  energy(sigma->0) =     -213.00520847
  Edisp (eV):   -1.55738
  in kB      -0.80048     0.84801    -0.82734     0.00000     0.00000     1.23038
  external pressure =       -0.26 kB  Pullay stress =        0.00 kB
 VOLUME and BASIS-vectors are now :
 -----------------------------------------------------------------------------
  energy-cutoff  :      600.00
  volume of cell :      294.18
      direct lattice vectors                 reciprocal lattice vectors
     0.000000000 -4.018729604  0.000000000    -0.068213622 -0.248834855 -0.005831292
    -7.332524948  2.009364802  0.030538999    -0.136427243  0.000000000 -0.011662584
     0.853721289  0.000000000 -9.986709415    -0.000417190  0.000000000 -0.100168746
  length of vectors
     4.018729604  7.602920600 10.023133491     0.258081164  0.136924828  0.100169615

VASP's OUTCAR for Te, relaxed in r2SCAN+D3(BJ)
  FREE ENERGIE OF THE ION-ELECTRON SYSTEM (eV)
  ---------------------------------------------------
  free  energy   TOTEN  =       -76.8304961246 eV
  energy  without entropy=      -76.8304961246  energy(sigma->0) =      -76.83049612
 Edisp (eV)   -0.60159
  in kB      -0.64178    -0.64178     0.95329     0.00000    -0.00000     0.00000
  external pressure =       -0.11 kB  Pullay stress =        0.00 kB
 VOLUME and BASIS-vectors are now :
 -----------------------------------------------------------------------------
  energy-cutoff  :      600.00
  volume of cell :      102.82
      direct lattice vectors                 reciprocal lattice vectors
     4.483484094 -0.000000000  0.000000000     0.223040827  0.128772681  0.000000000
    -2.241742047  3.882811123  0.000000000     0.000000000  0.257545363  0.000000000
     0.000000000  0.000000000  5.906349718     0.000000000  0.000000000  0.169309311
  length of vectors
     4.483484094  4.483484094  5.906349718     0.257545363  0.257545363  0.169309311

VASP's OUTCAR for Te, relaxed in r2SCAN+D4
  FREE ENERGIE OF THE ION-ELECTRON SYSTEM (eV)
  ---------------------------------------------------
  free  energy   TOTEN  =       -76.7091242884 eV
  energy  without entropy=      -76.7091242884  energy(sigma->0) =      -76.70912429
  Edisp (eV):   -0.47290
  in kB      -0.66759    -0.66759     0.65155    -0.00000    -0.00000    -0.00000
  external pressure =       -0.23 kB  Pullay stress =        0.00 kB
 VOLUME and BASIS-vectors are now :
 -----------------------------------------------------------------------------
  energy-cutoff  :      600.00
  volume of cell :      104.21
      direct lattice vectors                 reciprocal lattice vectors
     4.514278015 -0.000000000  0.000000000     0.221519365  0.127894265  0.000000000
    -2.257139008  3.909479441  0.000000000     0.000000000  0.255788530  0.000000000
     0.000000000  0.000000000  5.905015716     0.000000000  0.000000000  0.169347559
  length of vectors
     4.514278015  4.514278015  5.905015716     0.255788530  0.255788530  0.169347559
